# The study of a defect in HSE06 for F1-1: Na5Zn3CuSi3Se3Cl18

Its self-consistent runs, the preliminary ones and those for corrections included. Energies and band edges depend on the cutoff and k-points, and different programs and functionals share no zero. A gap that is reported also takes in k-points off these meshes
| Program | Functional | Cutoff (eV) | Cell | Å³/atom | k-points | Energy (eV) | Band edges on its mesh (eV) | Pressure (GPa) | Largest force (eV/Å) |
| --- | --- | --- | --- | --- | --- | --- | --- | --- | --- |
| Our DFT code | r2scan+rvv10 | 500 | Na5Cu1Zn3Si3Se3Cl18 | 25.262 | 10 | −61929.11468 | 3.2318 6.2224 | 0.059 | 0.0391 |
| Our DFT code | r2scan+rvv10 | 500 | Na5Cu1Zn3Si3Se3Cl18 | 25.351 | 10 | −61929.11719 | 3.2088 6.1906 | −0.000 | 0.0041 |
| Our DFT code | r2scan+rvv10 | 500 | Na5Cu1Zn3Si3Se3Cl18 | 25.351 | 30 | −61929.11730 | 3.2088 6.1906 | −0.000 | 0.0041 |
| Our DFT code | r2scan (the frozen core as stored) | 500 | Na5Cu1Zn3Si3Se3Cl18 | 25.351 | 10 | −61952.94587 | 3.2239 6.2505 | 0.576 | 0.0611 |
| Our DFT code | r2scan (the frozen core as stored) | 500 | Na5Cu1Zn3Si3Se3Cl18 | 25.351 | 30 | −61952.94597 | 3.2239 6.2504 | 0.576 | 0.0611 |
| Our DFT code | r2scan (the frozen core as stored) | 500 | Na5Cu1Zn3Si3Se3Cl18 | 25.351 | 30 | −61952.94597 | 3.2239 6.2504 |  |  |
| Our DFT code | hse06 (the frozen core as stored) | 500 | Na5Cu1Zn3Si3Se3Cl18 | 25.351 | 4 | −61819.35087 | 2.3263 6.4531 |  |  |
| Our DFT code | r2scan (the frozen core as stored) | 500 | Na5Cu1Zn3Si3Se3Cl18 | 25.351 | 16 | −61952.94599 | 3.2221 6.2504 | 0.576 | 0.0611 |
| VASP | r2scan | 330 | Na5Cu1Zn3Si3Se3Cl18 | 25.351 | 16 | −279.72213 |  | 0.456 | 0.0925 |
| VASP | r2scan+rvv10 | 330 | Na5Cu1Zn3Si3Se3Cl18 | 25.351 | 16 | −272.18689 |  | −0.126 | 0.0659 |
| Our DFT code | r2scan | 500 | Na5Cu1Zn3Si3Se3Cl18 | 25.351 | 10 | −61952.96881 | 3.2285 6.2604 | 0.616 | 0.0455 |
| Our DFT code | r2scan | 500 | Na5Cu1Zn3Si3Se3Cl18 | 25.351 | 30 | −61952.96891 | 3.2285 6.2604 | 0.616 | 0.0454 |
| Our DFT code | r2scan | 500 | Na5Cu1Zn3Si3Se3Cl18 | 25.351 | 10 | −61952.96881 | 3.2285 6.2604 |  |  |

Its other runs
| Program | Run | Functional | Cutoff or basis | Atoms | k-mesh | Charge | Energy (eV) | Levels round the gap (eV) |
| --- | --- | --- | --- | --- | --- | --- | --- | --- |
| VASP | supercell | pbesol | 300 eV | 66 | one point |  | −240.49133 | 1.307 1.312 4.285 4.457 |
| VASP | supercell | pbesol | 300 eV | 66 | one point | -1 | −238.53860 | 1.704 2.178 4.216 4.352 |
| VASP | supercell | pbesol | 300 eV | 66 | one point | -1 | −238.74222 | 1.505 1.624 4.223 4.364 |
| VASP | supercell | pbesol | 300 eV | 66 | one point | -1 | −238.69623 | 1.371 1.802 4.204 4.355 |
| VASP | supercell | pbesol | 300 eV | 66 | one point | +1 | −242.03170 | 1.324 1.413 3.093 4.233 |
| VASP | supercell | pbesol | 300 eV | 66 | one point | +1 | −242.02865 | 1.331 1.421 3.104 4.221 |
| VASP | supercell | pbesol | 300 eV | 66 | one point | +1 | −242.02620 | 1.309 1.405 3.104 4.200 |
| VASP | supercell | pbesol | 300 eV | 66 | one point | -1 | −238.73067 | 1.519 1.625 4.227 4.364 |
| VASP | supercell | pbesol | 300 eV | 66 | one point | +1 | −242.01034 | 1.322 1.418 3.135 4.031 |
| VASP | supercell | pbesol | 300 eV | 66 | one point |  | −240.11331 | 0.918 1.013 4.251 4.404; 0.979 1.113 1.189 4.255 |
| VASP | supercell | pbesol | 300 eV | 66 | one point |  | −240.12292 | 1.153 1.267 4.267 4.427; 1.149 1.272 1.568 4.270 |
| VASP | supercell | pbesol | 300 eV | 66 | one point |  | −240.11448 | 0.938 1.030 4.256 4.408; 0.991 1.125 1.203 4.260 |
| VASP | supercell | r2scan+rvv10 | 330 eV | 66 | one point |  | −544.39626 | 1.207 1.211 4.538 4.690 |
| VASP | supercell | r2scan+rvv10 | 330 eV | 66 | one point | -1 | −542.24367 | 1.351 1.483 4.472 4.604 |
| VASP | supercell | r2scan+rvv10 | 330 eV | 66 | one point | +1 | −545.01694 | 1.250 1.325 3.078 4.452 |
| VASP | supercell | r2scan+rvv10 | 330 eV | 66 | one point |  | −543.54204 | 1.085 1.197 4.531 4.675; 1.091 1.198 1.632 4.534 |
| VASP | supercell distorted for a carrier | pbesol | 300 eV | 66 | one point | -1 | −238.30805 | 2.155 2.417 4.146 4.278 |
| VASP | supercell distorted for a carrier | pbesol | 300 eV | 66 | one point | -1 | −238.32387 | 2.134 2.405 4.151 4.287 |
| VASP | supercell distorted for a carrier | pbesol | 300 eV | 66 | one point | -1 | −238.32784 | 2.122 2.401 4.146 4.282 |
| VASP | supercell distorted for a carrier | pbesol | 300 eV | 66 | one point | -1 | −238.29197 | 2.150 2.443 4.144 4.279 |
| VASP | supercell distorted for a carrier | pbesol | 300 eV | 66 | one point | -1 | −237.16318 | 1.715 2.195 4.137 4.314 |
| VASP | supercell distorted for a carrier | r2scan+rvv10 | 330 eV | 66 | one point | -1 | −541.77162 | 2.037 2.312 4.377 4.499 |
| VASP | supercell | pbesol | 300 eV | 66 | one point | -1 | −238.74549 | 1.505 1.630 4.220 4.361 |
| VASP | supercell | pbesol | 300 eV | 66 | one point |  | −240.48823 | 1.300 1.308 4.282 4.447 |
| VASP | supercell | hse06 | 330 eV | 66 | one point | +1 | −276.26248 | 0.376 0.428 3.456 4.739 |
| VASP | supercell | hse06 | 330 eV | 66 | one point |  | −274.90135 | 0.284 0.287 4.823 5.006 |
| VASP | supercell | hse06 | 330 eV | 66 | one point |  | −274.51271 | 0.268 0.326 4.843 5.029; 0.299 0.326 1.817 4.845 |
| VASP | supercell | hse06 | 330 eV | 66 | one point | -1 | −273.31880 | 0.844 0.974 4.760 4.917 |
| VASP | supercell | hse06 | 330 eV | 66 | one point |  | −274.51075 | 0.319 0.351 4.842 5.024; 0.322 0.357 1.532 4.845 |
